# A search for the first decomposition for S1: MnAg2B12O21

Its self-consistent runs, the preliminary ones and those for corrections included. Energies and band edges depend on the cutoff and k-points, and different programs and functionals share no zero
| Program | Functional | Cutoff (eV) | Cell | Å³/atom | k-points | Energy (eV) | Pressure (GPa) | Largest force (eV/Å) |
| --- | --- | --- | --- | --- | --- | --- | --- | --- |
| VASP | r2scan+rvv10 (spin) | 500 | B6O9 | 9.215 | 12 | −134.32141 |  | 0.0608 |
| VASP | r2scan+rvv10 | 600 | B6O9 | 8.861 | 7 | −134.36670 | −0.094 | 0.0182 |
| VASP | r2scan+rvv10 | 600 | B6O9 | 8.861 | 28 | −134.36687 | −0.128 | 0.0183 |
| VASP | r2scan+rvv10 (spin) | 500 | Mn2O4 | 9.216 | 24 | −67.52365 |  | 0.0808 |
| VASP | r2scan+rvv10 (spin) | 600 | Mn2O4 | 9.145 | 24 | −67.55967 | 0.190 | 0.0027 |
| VASP | r2scan+rvv10 (spin) | 600 | Mn2O4 | 9.145 | 84 | −67.56318 | 0.190 | 0.0009 |
| VASP | r2scan+rvv10 | 500 | Mn2O4 | 9.145 | 36 | −64.30268 |  | 0.3755 |
| VASP | r2scan+rvv10 (spin) | 500 | Mn2O4 | 9.145 | 36 | −67.52875 |  | 0.0042 |
| VASP | r2scan+rvv10 (spin) | 500 | Mn2O4 | 9.145 | 36 | −67.63208 |  | 0.0850 |
| VASP | r2scan+rvv10 (spin) | 500 | Mn4O8 | 9.145 | 20 | −135.22481 |  | 0.2876 |
| VASP | r2scan+rvv10 (spin) | 500 | Mn2O4 | 9.145 | 40 | −67.52808 |  | 0.0040 |
| VASP | r2scan+rvv10 (spin) | 500 | Mn4O8 | 9.145 | 30 | −135.19733 |  | 0.1274 |
| VASP | r2scan+rvv10 (spin) | 500 | Mn2O4 | 9.145 | 39 | −67.52843 |  | 0.0042 |
| VASP | r2scan+rvv10 (spin) | 500 | Mn4O8 | 9.145 | 26 | −135.25944 |  | 0.0904 |
| VASP | r2scan+rvv10 (spin) | 500 | Mn4O8 | 9.145 | 36 | −135.24292 |  | 0.0985 |
| VASP | r2scan+rvv10 (spin) | 500 | Mn2O4 | 9.145 | 46 | −67.52791 |  | 0.0040 |
| VASP | r2scan+rvv10 (spin) | 600 | Mn4O8 | 9.107 | 8 | −135.30202 | 0.198 | 0.0148 |
| VASP | r2scan+rvv10 (spin) | 600 | Mn2O4 | 9.145 | 84 | −67.66625 | −1.633 | 0.0807 |
| VASP | r2scan+rvv10 (spin) | 500 | Ag4B12O20 | 9.296 | 8 | −357.52752 |  | 0.1297 |
| VASP | r2scan+rvv10 | 600 | Ag4B12O20 | 9.145 | 6 | −357.64772 | −0.019 | 0.0217 |
| VASP | r2scan+rvv10 | 600 | Ag4B12O20 | 9.145 | 20 | −357.65091 | −0.026 | 0.0213 |
| VASP | r2scan+rvv10 (spin) | 500 | Mn2B2O6 | 9.051 | 21 | −105.01162 |  | 0.0697 |
| VASP | r2scan+rvv10 (spin) | 600 | Mn2B2O6 | 8.981 | 21 | −105.04167 | 0.052 | 0.0037 |
| VASP | r2scan+rvv10 (spin) | 600 | Mn2B2O6 | 8.981 | 78 | −105.04187 | 0.053 | 0.0056 |
| VASP | r2scan+rvv10 (spin) | 500 | Mn2B2O6 | 8.981 | 33 | −105.00483 |  | 0.1736 |
| VASP | r2scan+rvv10 (spin) | 500 | Mn2B2O6 | 8.981 | 33 | −105.01600 |  | 0.0188 |
| VASP | r2scan+rvv10 (spin) | 500 | Mn4B4O12 | 8.981 | 20 | −210.03550 |  | 0.1481 |
| VASP | r2scan+rvv10 (spin) | 500 | Mn2B2O6 | 8.981 | 35 | −105.01484 |  | 0.0181 |
| VASP | r2scan+rvv10 (spin) | 600 | Mn2B2O6 | 8.943 | 13 | −105.03929 | 0.078 | 0.0186 |
| VASP | r2scan+rvv10 (spin) | 600 | Mn4B4O12 | 8.956 | 14 | −210.10057 | 0.073 | 0.0138 |
| VASP | r2scan+rvv10 (spin) | 500 | B6O13Mn4 | 9.550 | 4 | −238.55520 |  | 0.2273 |
| VASP | r2scan+rvv10 (spin) | 600 | B6O13Mn4 | 9.532 | 4 | −238.58688 | −0.012 | 0.0277 |
| VASP | r2scan+rvv10 (spin) | 500 | B6O13Mn4 | 9.532 | 6 | −238.83804 |  | 0.3422 |
| VASP | r2scan+rvv10 (spin) | 500 | B6O13Mn4 | 9.532 | 4 | −238.56755 |  | 0.0251 |
| VASP | r2scan+rvv10 (spin) | 600 | B6O13Mn4 | 9.445 | 6 | −238.88988 | 0.015 | 0.0086 |
| VASP | r2scan+rvv10 (spin) | 500 | Mn16O24 | 10.415 | 4 | −453.12808 |  | 4.1524 |
| VASP | r2scan+rvv10 (spin) | 600 | Mn16O24 | 10.373 | 4 | −480.54117 | −0.029 | 0.0261 |
| VASP | r2scan+rvv10 (spin) | 500 | Mn16O24 | 10.373 | 7 | −478.94469 |  | 0.3851 |
| VASP | r2scan+rvv10 (spin) | 500 | Mn16O24 | 10.373 | 7 | −480.37016 |  | 0.0351 |
| VASP | r2scan+rvv10 (spin) | 500 | Mn16O24 | 10.373 | 14 | −479.34915 |  | 0.3776 |
| VASP | r2scan+rvv10 (spin) | 600 | Mn16O24 | 10.334 | 10 | −479.89253 | −0.003 | 0.0185 |
| VASP | r2scan+rvv10 (spin) | 600 | Mn16O24 | 10.373 | 11 | −480.52871 | −0.056 | 0.0249 |
| VASP | r2scan+rvv10 (spin) | 600 | Mn16O24 | 10.334 | 21 | −479.89216 | −0.000 | 0.0184 |
| VASP | r2scan+rvv10 (spin) | 500 | Mn2B4O8 | 8.473 | 17 | −141.54916 |  | 0.1031 |
| VASP | r2scan+rvv10 (spin) | 600 | Mn2B4O8 | 8.373 | 12 | −141.57113 | 0.022 | 0.0163 |
| VASP | r2scan+rvv10 (spin) | 500 | Mn2B4O8 | 8.373 | 14 | −141.63253 |  | 0.2154 |
| VASP | r2scan+rvv10 (spin) | 500 | Mn2B4O8 | 8.373 | 14 | −141.56242 |  | 0.0224 |
| VASP | r2scan+rvv10 (spin) | 500 | Mn4B8O16 | 8.373 | 14 | −283.13795 |  | 0.0264 |
| VASP | r2scan+rvv10 (spin) | 500 | Mn2B4O8 | 8.373 | 17 | −141.56041 |  | 0.0228 |
| VASP | r2scan+rvv10 (spin) | 500 | Mn4B8O16 | 8.373 | 14 | −283.26430 |  | 0.2242 |
| VASP | r2scan+rvv10 (spin) | 600 | Mn2B4O8 | 8.373 | 54 | −141.64127 | −0.396 | 0.2131 |
| VASP | r2scan+rvv10 (spin) | 500 | Mn8B4O16 | 10.159 | 9 | −314.04024 |  | 0.1930 |
| VASP | r2scan+rvv10 (spin) | 600 | Mn8B4O16 | 10.037 | 9 | −314.14869 | −0.028 | 0.0111 |
| VASP | r2scan+rvv10 (spin) | 600 | Mn8B4O16 | 10.037 | 32 | −314.15009 | −0.028 | 0.0194 |
| VASP | r2scan+rvv10 (spin) | 500 | Mn8B4O16 | 10.037 | 14 | −314.24825 |  | 0.1765 |
| VASP | r2scan+rvv10 (spin) | 500 | Mn8B4O16 | 10.037 | 14 | −314.08504 |  | 0.0416 |
| VASP | r2scan+rvv10 (spin) | 500 | Mn8B4O16 | 10.037 | 14 | −313.27235 |  | 0.4039 |
| VASP | r2scan+rvv10 (spin) | 500 | Mn8B4O16 | 10.037 | 14 | −313.03147 |  | 0.4574 |
| VASP | r2scan+rvv10 (spin) | 500 | Mn8B4O16 | 10.037 | 14 | −314.29232 |  | 0.2316 |
| VASP | r2scan+rvv10 (spin) | 500 | Mn8B4O16 | 10.037 | 14 | −313.43174 |  | 0.4583 |
| VASP | r2scan+rvv10 (spin) | 500 | Mn8B4O16 | 10.037 | 14 | −313.20950 |  | 0.5087 |
| VASP | r2scan+rvv10 (spin) | 500 | Mn8B4O16 | 10.037 | 14 | −314.03100 |  | 0.1279 |
| VASP | r2scan+rvv10 (spin) | 600 | Mn8B4O16 | 9.975 | 9 | −314.37470 | −0.007 | 0.0076 |
| VASP | r2scan+rvv10 (spin) | 600 | Mn8B4O16 | 9.975 | 24 | −314.37500 | 0.045 | 0.0096 |
